# Thermal expansion and heat capacity: TaTi4NbVPS16Cl4, polymorph S42

The nominal charges in TaTi4NbVPS16Cl4 are Ta +5, Ti +4, Nb +5, V +5, P +5, S -2 and Cl -1.

Thermal expansion and heat capacity of polymorph S42, from harmonic phonons in the learned potential
| At 300 K | Value | Error bar | The bar covers |
| --- | --- | --- | --- |
| Volume expansion, first order (10⁻⁶/K) | 40.3 | ±1.7 | supercell, mesh and strain; the two theories |
| Volume expansion, quasi-harmonic over volume (10⁻⁶/K) | 38.6 | ±1.7 | the two theories; the fit's range |
| Grüneisen parameter, αBV/Cv | 0.62 | ±0.03 | supercell, mesh and strain; the two theories |
| Cp (J/(K mol of atoms)) | 21.93 | ±0.02 | supercell, mesh and strain; the expansion's bar |
| Vibrational entropy (J/(K mol of atoms)) | 25.44 | ±0.01 | supercell, mesh and strain |
| Static bulk modulus (GPa) | 28.2 | ±0.1 | supercell, mesh and strain |
| Bulk modulus, quasi-harmonic over volume (GPa) | 26.4 | ±0.3 | the fit's range |
| Cp (J/(g K)) | 0.511 | ±0.001 | supercell, mesh and strain; the expansion's bar |
| Debye temperature of the hot limit, from the mean square frequency (K) | 519 | not calculated | nothing |

Linear expansion of S42 at 300 K, to first order (10⁻⁶/K)
| Run | Along a | Along b | Along c | Least principal value | Middle | Greatest |
| --- | --- | --- | --- | --- | --- | --- |
| Main | 9.9 | 14.6 | 15.7 | 9.9 | 14.6 | 15.8 |
| Repeated with other settings | 10.0 | 14.9 | 15.5 | 10.0 | 14.8 | 15.6 |

Against temperature
| T (K) | Volume expansion, first order (10⁻⁶/K) | Volume expansion, quasi-harmonic over volume (10⁻⁶/K) | Cp, first order (J/(g K)) | Bulk modulus, quasi-harmonic over volume (GPa) |
| --- | --- | --- | --- | --- |
| 100 | 25.3 | 24.7 | 0.253 | 27.3 |
| 200 | 36.6 | 35.5 | 0.440 | 26.9 |
| 300 | 40.3 | 38.6 | 0.511 | 26.4 |
| 400 | 41.8 | 39.5 | 0.543 | 25.9 |
| 600 | 43.0 | 39.2 | 0.570 | 25.2 |
| 900 | 43.5 | 36.8 | 0.587 | 24.5 |

Sources of the error bar on the first-order volume expansion of S42, added in quadrature
| Source | Arithmetic | Change (10⁻⁶/K) |
| --- | --- | --- |
| supercell, mesh and strain | 40.44 − 40.30 | 0.14 |
| the two theories | 38.60 − 40.30 | −1.70 |

Limits and warnings
No bar covers anharmonicity beyond the quasi-harmonic level or the functional's error.
The potential has no spins, so magnetic order, its heat capacity and its coupling to the lattice are left out.
No separate long-range electric term is added to the phonons, so the splitting of longitudinal from transverse optical modes is missing at Γ and rough near it.
Values above room temperature assume that the phase survives. The electrons' heat capacity is left out.

Wall time and hardware
The relaxation and the phonons at rest, under strain and at each volume, with their tests, in the learned potential, for S42 (56 atoms in the cell): 102 s on one H100 and 20 CPU cores, both shared with up to five other calculations.
